# Thermoelectric transport: Al3Co2Cu9B2P2Cl36, polymorph F3

The bands are VASP's, in r²SCAN, with a Hubbard U where the polymorph has one.

The nominal charges in Al3Co2Cu9B2P2Cl36 are Al +3, Co +3, Cu +1, B +3, P +3 and Cl -1.

Flat bands
The holes and the electrons of F3-2 have a mass over 30, so a band's Seebeck coefficient doesn't apply to them.

Spins
U − J is 2.7 eV on Co d, as fixed by matching HSE06's moment in this compound. The moments were started opposed, as in the lowest of the calculated orders that fit this cell, and the cell ended with 0.0 μB. That state is kept at every temperature.

No power factor or zT
Neither is given for holes and electrons, since their scattering wasn't calculated.
